# Adsorption in HSE06 for S1: BaTi4Ge8

Its self-consistent runs, the preliminary ones and those for corrections included. Energies and band edges depend on the cutoff and k-points, and different programs and functionals share no zero. A gap that is reported also takes in k-points off these meshes
| Program | Functional | Cutoff (eV) | Cell | Å³/atom | k-points | Energy (eV) | Band edges on its mesh (eV) | Pressure (GPa) | Largest force (eV/Å) |
| --- | --- | --- | --- | --- | --- | --- | --- | --- | --- |
| Our DFT code | r2scan+rvv10 | 500 | Ba2Ti8Ge16 | 18.459 | 12 | −100793.59415 |  | −0.010 | 0.1294 |
| Our DFT code | r2scan+rvv10 | 500 | Ba2Ti8Ge16 | 18.458 | 27 | −100793.58243 |  | −0.006 | 0.0020 |
| Our DFT code | r2scan+rvv10 | 500 | Ba2Ti8Ge16 | 18.458 | 64 | −100793.58715 |  | −0.003 | 0.0285 |
| Our DFT code | r2scan+rvv10 | 500 | Ba2Ge16Ti8 | 33.212 | 18 | −100791.14597 |  | −0.031 | 0.1040 |
| Our DFT code | r2scan+rvv10 | 500 | Ba2Ge16Ti8 | 33.212 | 18 | −100791.14676 |  | −0.054 | 0.0940 |
| Our DFT code | r2scan+rvv10 | 500 | Ba2Ge16Ti8 | 33.212 | 18 | −100791.14709 |  | −0.052 | 0.1040 |
| Our DFT code | r2scan+rvv10 | 500 | Ba4Ge32Ti16H1 | 32.585 | 4 | −201598.62827 |  | −0.152 | 0.1527 |
| Our DFT code | r2scan+rvv10 | 500 | Ba4Ge32Ti16 | 33.212 | 4 | −201582.37113 |  | −0.077 | 0.1088 |
| Our DFT code | r2scan+rvv10 | 500 | Ba4Ge32Ti16H1 | 32.585 | 4 | −201598.47689 |  | −0.167 | 0.3616 |
| Our DFT code | r2scan+rvv10 | 500 | Ba4Ge32Ti16 | 33.212 | 4 | −201582.37203 |  | −0.077 | 0.0949 |
| Our DFT code | r2scan+rvv10 | 500 | Ba4Ge32Ti16H1 | 32.585 | 4 | −201597.66335 |  | −0.161 | 0.2926 |
| Our DFT code | r2scan+rvv10 | 500 | Ba4Ge32Ti16H1 | 32.585 | 7 | −201598.59908 |  | −0.142 | 0.1459 |
| Our DFT code | r2scan+rvv10 | 500 | Ba4Ge32Ti16 | 33.212 | 7 | −201582.31555 |  | −0.055 | 0.1126 |
| Our DFT code | r2scan+rvv10 | 500 | Ba4Ge32Ti16H1 | 32.585 | 7 | −201598.43672 |  | −0.205 | 0.3361 |
| Our DFT code | r2scan+rvv10 | 500 | Ba4Ge32Ti16 | 33.212 | 7 | −201582.31310 |  | −0.057 | 0.1027 |
| Our DFT code | r2scan+rvv10 | 500 | Ba4Ge32Ti16H1 | 32.585 | 13 | −201598.60969 |  | −0.145 | 0.1176 |
| Our DFT code | r2scan+rvv10 | 500 | Ba4Ge32Ti16 | 33.212 | 13 | −201582.32894 |  | −0.058 | 0.0971 |
| Our DFT code | r2scan+rvv10 | 500 | H2 | 975.000 | 1 | −31.80139 | −10.7587 0.1264 | 0.000 | 0.0089 |
| Our DFT code | hse06+d4 | 420 | Ba4Ge32Ti16 | 33.212 | 4 | −201304.13498 |  |  | 0.2215 |
| Our DFT code | hse06+d4 | 420 | Ba4Ge32Ti16H1 | 32.585 | 4 | −201320.38470 |  |  | 0.2311 |
| Our DFT code | r2scan+rvv10 | 500 | Ba4Ge32Ti16H1 | 32.585 | 4 | −201598.63364 |  |  | 0.1201 |
| Our DFT code | r2scan+rvv10 | 500 | Ba4Ge32Ti16H1 | 32.585 | 13 | −201598.60969 |  |  | 0.1176 |
| Our DFT code | r2scan+rvv10 | 500 | Ba4Ge32Ti16 | 33.212 | 4 | −201582.37113 |  |  | 0.1088 |
| Our DFT code | r2scan+rvv10 | 500 | Ba4Ge32Ti16 | 33.212 | 13 | −201582.32894 |  |  | 0.0971 |
| Our DFT code | hse06+d4 | 420 | H2 | 975.000 | 1 | −31.79663 | −11.5705 −0.0797 |  | 0.1289 |
